# Charges and bonding: Na3Li3In3Ga3Cu4C4, polymorph F1-15

Calculated with VASP (r²SCAN+rVV10 and r²SCAN).

The nominal charges in Na3Li3In3Ga3Cu4C4 are Na +1, Li +1, In +1, Ga +1, Cu +1 and C -4.

Charges and bonding of Na3Li3In3Ga3Cu4C4 in polymorph F1-15
Structure: F1-15 (P1), 60 atoms
Method: Bader basins of the density in r²SCAN with rVV10, by critic2

Bader charges (e) and basin volumes (Å³), as each element's mean (± is the change with lighter settings, and at least 0.01)
Na: +0.83 ± 0.01, nominal charge +1, volume 10.5, sites from +0.81 to +0.85
Li: +0.87 ± 0.01, nominal charge +1, volume 3.7, sites from +0.86 to +0.88
In: -0.21 ± 0.01, nominal charge +1, volume 31.8, sites from -0.63 to +0.15
Ga: +0.01 ± 0.01, nominal charge +1, volume 17.8, sites from -0.10 to +0.17
Cu: -0.24 ± 0.01, nominal charge +1, volume 13.9, sites from -0.62 to -0.12
C: -0.51 ± 0.07, nominal charge -4, volume 20.8, sites from -0.72 to -0.41
Nominal charges are assumed with the formula, for every polymorph alike, and need not be this structure's oxidation states
Away from the nuclei: 0.076 electrons per atom

Hirshfeld charges (e), as each element's mean
Na +0.22, Li +0.14, In -0.03, Ga -0.02, Cu 0.00, C -0.23

Least density on the line between neighbours (e/Å³), as a mean, with their mean distance and the ELF there
C–C: 2.85 at 1.25 Å, ELF 0.88
Ga–Cu: 0.29 at 2.59 Å, ELF 0.35
Cu–Cu: 0.28 at 2.55 Å, ELF 0.25
Ga–Ga: 0.24 at 2.75 Å, ELF 0.43
In–Cu: 0.23 at 2.83 Å, ELF 0.28
In–Ga: 0.22 at 2.92 Å, ELF 0.38
In–In: 0.20 at 3.04 Å, ELF 0.36
Li–C: 0.14 at 2.24 Å, ELF 0.04

Range of the smooth density's electrostatic energy at the nuclei, among each element's sites (eV; not core levels: no exchange, correlation or one-centre terms)
Na 0.31, Li 0.72, In 0.24, Ga 0.17, Cu 0.23, C 0.57

Wall time and hardware
Rough PBE steps, only to start the orbitals (for the charges), in VASP at 600 eV, 60 atoms of F1-15 (P1), 28 k-points, 308 bands: 4808 s on 16 CPU cores (Intel(R) Xeon(R) Processor)
r²SCAN+rVV10, self-consistent (for the charges), in VASP at 600 eV, 60 atoms of F1-15 (P1), 28 k-points, 308 bands: 5165 s on 16 CPU cores (Intel(R) Xeon(R) Processor)
r²SCAN+rVV10, ELF of converged orbitals (for the charges), in VASP at 600 eV, 60 atoms of F1-15 (P1), 28 k-points, 308 bands: 44 s on 16 CPU cores (Intel(R) Xeon(R) Processor)
Rough PBE steps, only to start the orbitals (for the charges' error bars), in VASP at 500 eV, 60 atoms of F1-15 (P1), 14 k-points, 306 bands: 1263 s on 16 CPU cores (Intel(R) Xeon(R) Processor)
r²SCAN, self-consistent (for the charges' error bars), in VASP at 500 eV, 60 atoms of F1-15 (P1), 14 k-points, 306 bands: 1017 s on 16 CPU cores (Intel(R) Xeon(R) Processor)
Bader basins in critic2, 60 atoms of F1-15 (P1), grid 108×160×300: 16.1 s with 16 CPU threads (Intel(R) Xeon(R) Processor)
Hirshfeld charges in critic2, 60 atoms of F1-15 (P1), grid 108×160×300: 43.4 s with 16 CPU threads (Intel(R) Xeon(R) Processor)
